# Phonons of LuBO3 in DFT: Lu3B8Sb5O24

Calculated with VASP (r²SCAN+rVV10) and phonopy.

## The displacements

| Run | Atom | Displacement (Å) | Energy above the undisplaced cell (meV) | Restoring force over displacement (eV/Å²) | Electronic steps |
| --- | --- | --- | --- | --- | --- |
| 1 | B 1 | 0.0077 0.0000 −0.0185 | 6.63 | 33.587 | 28 |
| 2 | B 1 | −0.0200 0.0000 −0.0000 | 4.50 | 25.935 | 29 |
| 3 | B 1 | 0.0100 0.0173 0.0000 | 5.14 | 26.043 | 51 |
| 4 | B 13 | 0.0100 0.0173 0.0000 | 4.22 | 27.898 | 27 |
| 5 | B 13 | 0.0077 0.0000 −0.0185 | 7.12 | 36.279 | 22 |
| 6 | O 19 | 0.0077 0.0000 −0.0185 | 5.73 | 31.065 | 77 |
| 7 | O 19 | −0.0200 0.0000 −0.0000 | 3.61 | 17.435 | 25 |
| 8 | O 19 | 0.0100 0.0173 0.0000 | 1.96 | 10.011 | 26 |
| 9 | O 31 | 0.0077 0.0000 −0.0185 | 3.35 | 15.741 | 26 |
| 10 | O 31 | −0.0200 0.0000 −0.0000 | 3.58 | 18.466 | 19 |
| 11 | O 31 | 0.0100 0.0173 0.0000 | 1.92 | 9.528 | 27 |
| 12 | O 43 | 0.0077 0.0000 −0.0185 | 4.26 | 22.552 | 35 |
| 13 | O 43 | −0.0200 0.0000 −0.0000 | 2.02 | 9.732 | 39 |
| 14 | O 43 | 0.0100 0.0173 0.0000 | 3.41 | 18.457 | 74 |
| 15 | O 55 | 0.0077 0.0000 −0.0185 | 2.82 | 17.174 | 31 |
| 16 | O 55 | −0.0200 0.0000 −0.0000 | 4.29 | 21.847 | 22 |
| 17 | O 55 | 0.0100 0.0173 0.0000 | 5.41 | 35.498 | 37 |
| 18 | O 67 | 0.0100 0.0173 0.0000 | 3.39 | 20.665 | 42 |
| 19 | O 67 | 0.0077 0.0000 −0.0185 | 3.83 | 19.148 | 20 |
| 20 | Lu 73 | 0.0077 0.0000 −0.0185 | 3.12 | 15.431 | 54 |
| 21 | Lu 73 | −0.0200 0.0000 −0.0000 | 3.26 | 16.342 | 28 |
| 22 | Lu 73 | 0.0100 0.0173 0.0000 | 1.91 | 8.927 | 21 |
| 23 | Lu 79 | 0.0077 0.0000 −0.0185 | 3.27 | 16.958 | 27 |
| 24 | Lu 79 | −0.0200 0.0000 −0.0000 | 2.67 | 13.381 | 21 |
| 25 | Lu 79 | 0.0100 0.0173 0.0000 | 2.37 | 13.001 | 46 |
| 26 | B 1 | −0.0077 0.0000 0.0185 | 6.90 | 35.455 | 22 |
| 27 | B 1 | 0.0200 −0.0000 0.0000 | 4.77 | 27.648 | 45 |
| 28 | B 1 | −0.0100 −0.0173 −0.0000 | 5.01 | 26.096 | 26 |
| 29 | B 13 | −0.0100 −0.0173 −0.0000 | 5.15 | 26.365 | 24 |
| 30 | O 19 | −0.0077 0.0000 0.0185 | 6.22 | 28.452 | 20 |
| 31 | O 19 | 0.0200 −0.0000 0.0000 | 2.85 | 17.350 | 22 |
| 32 | O 19 | −0.0100 −0.0173 −0.0000 | 1.90 | 10.017 | 28 |
| 33 | O 31 | −0.0077 0.0000 0.0185 | 2.83 | 16.333 | 17 |
| 34 | O 31 | 0.0200 −0.0000 0.0000 | 2.75 | 18.614 | 18 |
| 35 | O 31 | −0.0100 −0.0173 −0.0000 | 1.75 | 9.530 | 21 |
| 36 | O 43 | −0.0077 0.0000 0.0185 | 4.48 | 23.936 | 20 |
| 37 | O 43 | 0.0200 −0.0000 0.0000 | 1.91 | 9.690 | 25 |
| 38 | O 43 | −0.0100 −0.0173 −0.0000 | 3.23 | 18.504 | 43 |
| 39 | O 55 | −0.0077 0.0000 0.0185 | 2.97 | 17.045 | 30 |
| 40 | O 55 | 0.0200 −0.0000 0.0000 | 3.64 | 20.606 | 29 |
| 41 | O 55 | −0.0100 −0.0173 −0.0000 | 7.08 | 35.449 | 18 |
| 42 | O 67 | −0.0100 −0.0173 −0.0000 | 3.93 | 21.934 | 28 |
| 43 | Lu 79 | −0.0077 0.0000 0.0185 | 3.21 | 15.762 | 28 |
| 44 | Lu 79 | 0.0200 −0.0000 0.0000 | 2.54 | 13.341 | 28 |
| 45 | Lu 79 | −0.0100 −0.0173 −0.0000 | 2.41 | 13.532 | 22 |
| 46 | B 13 | −0.0077 0.0000 0.0185 | 7.58 | 36.251 | 22 |
| 47 | O 67 | −0.0077 0.0000 0.0185 | 4.04 | 19.177 | 23 |
| 48 | Lu 73 | −0.0077 0.0000 0.0185 | 3.14 | 15.450 | 26 |
| 49 | Lu 73 | 0.0200 −0.0000 0.0000 | 3.04 | 16.353 | 23 |
| 50 | Lu 73 | −0.0100 −0.0173 −0.0000 | 1.81 | 8.813 | 85 |

## The run that the report quotes

```
DAV:  16    -0.141785500417E+04   -0.66331E-05   -0.55811E-05   920   0.687E-02    0.103E-01
DAV:  17    -0.141785499559E+04    0.85830E-05   -0.55547E-05  1016   0.334E-02    0.103E-01
DAV:  18    -0.141785501084E+04   -0.15251E-04   -0.47493E-05   872   0.263E-02    0.102E-01
DAV:  19    -0.141785499016E+04    0.20681E-04   -0.46251E-06   704   0.318E-02    0.102E-01
DAV:  20    -0.141785498355E+04    0.66086E-05   -0.17764E-06   592   0.756E-02    0.101E-01
DAV:  21    -0.141785497385E+04    0.97001E-05   -0.21269E-06   664   0.682E-02    0.100E-01
DAV:  22    -0.141785497527E+04   -0.14154E-05   -0.10220E-05   768   0.767E-03
   1 F= -.14178550E+04 E0= -.14178550E+04  d E =-.739611E-27
```

```
  FREE ENERGIE OF THE ION-ELECTRON SYSTEM (eV)
  ---------------------------------------------------
  free  energy   TOTEN  =     -1417.85497527 eV

  energy  without entropy=    -1417.85497527  energy(sigma->0) =    -1417.85497527
 POSITION                                       TOTAL-FORCE (eV/Angst)
 -----------------------------------------------------------------------------------
      1.37310      0.25046     -6.51403         0.005257     -0.002369      0.002653
      1.37310      6.69090     -6.51403         0.001549      0.000337      0.002991
     -4.19483      3.47068     -6.51411        -0.003250     -0.038080     -0.006712
     -7.04123      0.25046     -6.57507         0.002892      0.001001      0.014069
      4.09463      6.69090     -6.57492        -0.000743     -0.001612      0.014593
     -1.47330      3.47068     -6.57500        -0.005332      0.036603      0.005305
     -3.29588      9.41021     -2.21201        -0.007763      0.003068     -0.004401
      2.27206      6.18999     -2.21194         0.001059      0.002257      0.001133
     -3.29588      2.96977     -2.21201         0.003293     -0.000509     -0.007928
      5.11846      9.41021     -2.15097        -0.004994     -0.002013     -0.016437
     -0.44948      6.18999     -2.15105         0.003862     -0.001458     -0.010420
     -6.01741      2.96977     -2.15112         0.005795      0.001933     -0.019679
     -2.82636      1.11537     -6.56301        -0.194255      0.014238      0.705202
     -2.83407      7.55581     -6.54455         0.000776     -0.002823      0.001960
      2.73387      4.33559     -6.54448         0.001464     -0.002774      0.002121
      0.91129      8.54530     -2.18149         0.004225      0.002927     -0.020291
     -4.65665      5.32508     -2.18157         0.001003      0.002999     -0.002870
      0.91129      2.10485     -2.18149        -0.003459      0.003303     -0.004309
      0.78878      0.59534     -5.23626         0.009508      0.000344     -0.007765
      0.78878      7.03578     -5.23626         0.004221     -0.006113     -0.006974
     -4.77915      3.81556     -5.23634         0.004913      0.006584     -0.001329
     -6.45692      0.59534     -7.85284        -0.003936     -0.001485     -0.003038
      4.67895      7.03578     -7.85269        -0.009439      0.004808     -0.001530
     -0.88898      3.81556     -7.85277        -0.008883     -0.007591      0.002516
     -2.71156      9.06533     -3.48978        -0.008217      0.001073      0.008391
      2.85637      5.84511     -3.48971        -0.007964     -0.007149      0.005790
     -2.71156      2.62489     -3.48978        -0.006428      0.012685      0.015805
      4.53414      9.06533     -0.87320         0.005519      0.000649      0.003151
     -1.03379      5.84511     -0.87328         0.005277      0.008204      0.000797
     -6.60173      2.62489     -0.87336         0.007208     -0.011137      0.012017
      0.74438      0.60765     -7.75730        -0.017174      0.002629     -0.004341
      0.74438      7.04809     -7.75730        -0.004116      0.002556     -0.003834
     -4.82355      3.82787     -7.75738        -0.009678      0.014014     -0.014735
     -6.41252      0.60765     -5.33181        -0.004940     -0.004055     -0.004160
      4.72335      7.04809     -5.33166         0.008736     -0.005243     -0.004558
     -0.84458      3.82787     -5.33173         0.002303     -0.016158     -0.014034
     -2.66716      9.05302     -0.96875         0.019011      0.003461      0.013501
      2.90077      5.83280     -0.96867         0.007722      0.000815      0.003126
     -2.66716      2.61258     -0.96875         0.001121     -0.002622      0.008633
      4.48974      9.05302     -3.39424         0.007632     -0.000233      0.013945
     -1.07820      5.83280     -3.39431        -0.005867      0.001235      0.001763
     -6.64613      2.61258     -3.39439        -0.010481      0.005021      0.008139
     -2.85564      0.41110     -7.79380         0.044618     -0.096236     -0.229793
     -2.85564      6.85155     -7.79380         0.007180     -0.008718      0.004089
      2.71229      3.63133     -7.79372         0.005676     -0.008658      0.004512
     -2.81249      0.41110     -5.29531         0.031807      0.063986     -0.213566
     -2.81249      6.85155     -5.29531        -0.006881     -0.007378     -0.007711
      2.75544      3.63133     -5.29523        -0.007729     -0.006027     -0.008292
      0.93286      9.24956     -0.93225        -0.015262      0.017461      0.010573
     -4.63507      6.02934     -0.93233        -0.006750      0.008611     -0.003423
      0.93286      2.80912     -0.93225        -0.002729      0.005145     -0.003098
      0.88972      9.24956     -3.43074        -0.001982     -0.001501      0.022940
     -4.67822      6.02934     -3.43081         0.007446      0.006671      0.008634
      0.88972      2.80912     -3.43074         0.010810      0.010005      0.009112
     -1.60360      1.97738     -6.56031         0.056062      0.006822     -0.074944
     -1.60360      8.41782     -6.56031         0.003054      0.003350     -0.002738
      3.96434      5.19760     -6.56023         0.002501      0.004603     -0.001550
     -4.06454      1.97738     -6.52880         0.046858      0.003044     -0.075060
      7.07133      8.41782     -6.52865        -0.004476      0.005746     -0.003067
      1.50340      5.19760     -6.52873        -0.004507      0.004174     -0.002040
     -0.31918      7.68329     -2.16574        -0.006771     -0.005120      0.009142
     -5.88711      4.46306     -2.16582        -0.005110     -0.006341      0.003621
     -0.31918      1.24284     -2.16574        -0.001714     -0.001838      0.002557
      2.14176      7.68329     -2.19724        -0.000205     -0.003389      0.010422
     -3.42618      4.46306     -2.19732         0.002486     -0.001917      0.003702
     -8.99411      1.24284     -2.19740         0.005618     -0.007212      0.003283
      2.73387      7.32733     -6.54448        -0.000034      0.007056     -0.013068
     -2.83407      4.10710     -6.54455         0.014195      0.007919     -0.003934
      2.73387      0.88688     -6.54448        -0.003047      0.007414     -0.004118
     -4.65665      2.33334     -2.18157        -0.003113     -0.007517      0.015069
     -4.65665      8.77378     -2.18157         0.008331     -0.007275      0.004805
      0.91129      5.55356     -2.18149        -0.003214     -0.007329      0.001188
     -0.96139      8.05056     -4.36302         0.005482      0.005231     -0.003001
      4.60654      4.83033     -4.36295         0.001229      0.000033     -0.001897
     -0.96139      1.61011     -4.36302        -0.047328     -0.029431     -0.002850
     -8.35190      1.61011     -0.00011        -0.046978      0.029123     -0.002634
      2.78397      8.05056      0.00004         0.007790     -0.005375     -0.002910
     -2.78397      4.83033     -0.00004         0.002114      0.000727      0.000161
      2.69151      8.08543     -8.72047         0.001697     -0.052888     -0.021117
     -2.87642      4.86520     -8.72055         0.000453      0.001553     -0.001684
      2.69151      1.64498     -8.72047         0.007232     -0.002120     -0.004412
      2.77622      8.08543     -4.36849        -0.003001      0.048539     -0.018946
     -2.79171      4.86520     -4.36856        -0.007955     -0.008285     -0.000148
     -8.35964      1.64498     -4.36864         0.000089      0.000431      0.001267
     -4.61429      1.57524     -0.00558         0.050402      0.026682     -0.052611
     -4.61429      8.01568     -0.00558        -0.009916      0.000339      0.000847
      0.95365      4.79546     -0.00550         0.004291     -0.002143      0.002780
     -4.69900      1.57524     -4.35756         0.059596     -0.022086     -0.051813
      6.43687      8.01568     -4.35741        -0.004478      0.000348      0.000250
      0.86893      4.79546     -4.35748         0.008736      0.004450      0.003210
 -----------------------------------------------------------------------------------
    total drift:                                0.000629     -0.008249     -0.002640
```

## Frequencies at the wave vectors that the supercell holds, in THz

(0.333, −0.333, 0.000): 2.31 2.49 2.78 2.87 2.94 3.14 3.16 3.33 3.48 3.53 3.99 4.28 4.33 4.44 4.56 4.63 4.84 5.41 5.45 6.52 6.80 7.20 7.40 7.51 7.61 7.80 7.85 8.17 8.49 8.60 8.99 9.23 9.42 9.73 9.98 10.65 10.89 11.40 11.46 11.46 11.92 12.02 12.07 12.26 12.59 12.76 13.09 14.09 15.16 15.63 16.16 16.18 17.08 17.28 17.31 17.60 18.75 18.86 19.99 20.05 20.05 20.18 20.30 20.33 21.49 21.70 21.78 22.65 23.60 23.63 25.55 25.65 26.34 26.60 27.18 27.32 27.50 27.86 29.76 29.84 30.16 30.17 30.78 30.79 31.64 32.18 32.29 32.38 32.51 33.52
